# Optical properties: Zn3Ag2As2O9, polymorph S17

The nominal charges in Zn3Ag2As2O9 are Zn +2, Ag +1, As +5 and O -2.

Optical properties of Zn3Ag2As2O9 in polymorph S17
Structure: S17 (P1), 64 atoms
Method: independent electrons in r²SCAN+rVV10, shifted by 1.31 eV to HSE06's gap
Left out: excitons, local fields (not in the ±; a field response has them), transitions that need a phonon, spin–orbit coupling in the spectrum, bands over 24 eV up
Not converged: absorption just above the edge, and so its onset and a film's efficiency
Not converged with the k-mesh: the birefringence


VASP, diagonal of the static dielectric tensor before the shift (principal values and birefringence use the whole tensor)
     E(ev)        X           Y           Z
    0.000000    3.904019    3.948040    3.944524

VASP, HSE06's levels at the band edges (eV)
 k-point     1 :       0.0000    0.0000    0.0000
  band No.  band energies     occupation
    315       2.2826      2.00000
    316       2.3948      2.00000
    317       4.7906      0.00000
    318       7.1280      0.00000

Direct transitions in r²SCAN+rVV10, with oscillator strengths f along x, y, z
lowest: 1.086 eV at Γ, (Ag d 59% and O p 36%) → (O s 34%, Zn s 22%, Ag s 14% and As s 12%), f = 0.0963, 0.0017, 0.0001

Colour of daylight after 10 µm (CIELAB)
after the shift: L* 100, a* -3, b* 4
with no shift: L* 0, a* 0, b* 0

Values (± is the change between k-meshes, and at least the last digit)
Gap in r²SCAN+rVV10 (eV): 1.09
Gap in HSE06 (eV): 2.40 ± 0.04
Least direct gap after the shift (eV): 2.40 ± 0.04
Gap in HSE06 with r²SCAN's spin–orbit change (eV): 2.37 ± 0.04
Mean electronic permittivity after the shift: 3.49 ± 0.14
Most that the missing bands could add to it, by the sum rule: 1.23
Mean permittivity with no shift: 3.93
Mean index at 589 nm: 1.920 ± 0.052
Birefringence at 589 nm without local fields: 0.013 ± 0.116
Energy at which absorption first reaches 1 per µm (eV): 3.05 ± 0.20
Absorption 0.5 eV above the least direct gap (1/µm): 0.0 ± 1.6
Exciton's radius in the hydrogen model (Å): 6.5 (under the model's least radius, 8; binding: no value)
Ideal solar efficiency of a 500 nm film (%): 3.0 ± 2.4
Solar limit of a perfect absorber with the same gap (%): 14.6 ± 0.7



Wall time and hardware
Rough PBE steps, only to start the orbitals (for the spectrum), in VASP at 600 eV, 64 atoms of S17 (P1), 8 k-points, 376 bands: 882 s on 16 CPU cores (AMD EPYC)
r²SCAN+rVV10, self-consistent (for the spectrum), in VASP at 600 eV, 64 atoms of S17 (P1), 8 k-points, 376 bands: 1042 s on 16 CPU cores (AMD EPYC)
r²SCAN+rVV10, dielectric function at the held density (for the spectrum), in VASP at 600 eV, 64 atoms of S17 (P1), 1 k-point, 544 bands: 201 s on 16 CPU cores (AMD EPYC)
r²SCAN+rVV10, dielectric function at the held density (for the spectrum), in VASP at 600 eV, 64 atoms of S17 (P1), 6 k-points, 544 bands: 718 s on 16 CPU cores (AMD EPYC)
r²SCAN+rVV10, dipoles at single k-points at the held density (for the spectrum), in VASP at 600 eV, 64 atoms of S17 (P1), 2 k-points, 384 bands: 425 s on 16 CPU cores (AMD EPYC)
Rough PBE steps, only to start the orbitals (for HSE06's gap), in VASP at 500 eV, 64 atoms of S17 (P1), 4 k-points, 374 bands: 363 s on 16 CPU cores (AMD EPYC)
r²SCAN, self-consistent (for HSE06's gap), in VASP at 500 eV, 64 atoms of S17 (P1), 4 k-points, 374 bands: 353 s on 16 CPU cores (AMD EPYC)
r²SCAN, continued with the band edges' points (for HSE06's gap), in VASP at 500 eV, 64 atoms of S17 (P1), 4 k-points, 374 bands: 371 s on 16 CPU cores (AMD EPYC)
HSE06, self-consistent from converged r²SCAN orbitals (for HSE06's gap), in VASP at 500 eV, 64 atoms of S17 (P1), 4 k-points, 328 bands: 7675 s on 16 CPU cores (AMD EPYC)
Rough PBE steps, only to start the orbitals (for the error bar of HSE06's gap), in VASP at 500 eV, 64 atoms of S17 (P1), 1 k-point, 376 bands: 90 s on 16 CPU cores (AMD EPYC)
r²SCAN, self-consistent (for the error bar of HSE06's gap), in VASP at 500 eV, 64 atoms of S17 (P1), 1 k-point, 376 bands: 106 s on 16 CPU cores (AMD EPYC)
r²SCAN, continued with the band edges' points (for the error bar of HSE06's gap), in VASP at 500 eV, 64 atoms of S17 (P1), 1 k-point, 376 bands: 121 s on 16 CPU cores (AMD EPYC)
HSE06, self-consistent from converged r²SCAN orbitals (for the error bar of HSE06's gap), in VASP at 500 eV, 64 atoms of S17 (P1), 1 k-point, 336 bands: 560 s on 16 CPU cores (AMD EPYC)
Rough PBE steps, only to start the orbitals (for the spin–orbit change), in VASP at 500 eV, 64 atoms of S17 (P1), 4 k-points, 374 bands: 265 s on 16 CPU cores (AMD EPYC)
r²SCAN, self-consistent (for the spin–orbit change), in VASP at 500 eV, 64 atoms of S17 (P1), 4 k-points, 374 bands: 271 s on 16 CPU cores (AMD EPYC)
r²SCAN, continued with the band edges' points (for the spin–orbit change), in VASP at 500 eV, 64 atoms of S17 (P1), 4 k-points, 374 bands: 277 s on 16 CPU cores (AMD EPYC)
Rough PBE steps, only to start the orbitals of spinors (for the spin–orbit change), in VASP at 500 eV, 64 atoms of S17 (P1), 4 k-points, 748 bands: 1533 s on 16 CPU cores (AMD EPYC)
r²SCAN with spin–orbit coupling, self-consistent (for the spin–orbit change), in VASP at 500 eV, 64 atoms of S17 (P1), 4 k-points, 748 bands: 2325 s on 16 CPU cores (AMD EPYC)
r²SCAN with spin–orbit coupling, continued with the band edges' points (for the spin–orbit change), in VASP at 500 eV, 64 atoms of S17 (P1), 4 k-points, 748 bands: 1958 s on 16 CPU cores (AMD EPYC)

Further known sources of error: the limited number of empty bands.
